# Excerpts of the magnetic runs: Ga3CoCl6 (part 4 of 5)

These runs are our DFT code's, and start from VASP's structure. Unless another functional is named they are based on r²SCAN, with a Hubbard U where the polymorph has one.

The nominal charges in Ga3CoCl6 are Ga +1, Co +3 and Cl -1.

Occupation-matrix control in r²SCAN+U, polymorph S22, Co with 6 electrons on two of the cell's four Co ions, over which the whole cell's energy is shared, while the others start as they last ended: 9 of 9 starts converged (the shell has 5 high-spin fillings), and the lowest 9 are listed
start                         above lowest (eV an ion)  gap (eV)  moments (μB)
↑ z2 xz yz x2-y2 xy, ↓ yz     0.0000                    1.99      Co |m| 0.65 to 2.70 Ga |m| 0.00 to 0.10
↑ z2 xz yz xy, ↓ xz yz        0.0000                    1.98      Co |m| 0.65 to 2.70 Ga |m| 0.00 to 0.10
↑ xz yz x2-y2 xy, ↓ xz yz     0.0000                    1.98      Co |m| 0.64 to 2.70 Ga |m| 0.00 to 0.10
↑ z2 xz yz, ↓ z2 xz yz        0.0739                    2.88      Co |m| 0.01 to 2.71
↑ xz yz xy, ↓ xz yz xy        0.0740                    2.89      Co |m| 0.01 to 2.71
↑ z2 xz yz x2-y2 xy, ↓ x2-y2  0.3066                    0.43      Co |m| 0.65 to 2.71
↑ z2 xz yz x2-y2 xy, ↓ xz     0.3068                    0.44      Co |m| 0.62 to 2.71
↑ z2 xz yz x2-y2 xy, ↓ xy     0.3373                    0.58      Co |m| 0.66 to 2.71
↑ z2 xz yz x2-y2 xy, ↓ z2     0.3374                    0.57      Co |m| 0.62 to 2.71

Our DFT code, U-ramping in r²SCAN+U, polymorph S22 (some columns)
ramp step   1: up U = 0.0000 eV  F+E_penalty+E_count = -92055.48246740 eV  (n_scf = 55, accepted)
ramp step   2: up U = 0.2500 eV  F+E_penalty+E_count = -92055.02787290 eV  (n_scf = 25, accepted)
ramp step   3: up U = 0.5000 eV  F+E_penalty+E_count = -92054.57714212 eV  (n_scf = 25, accepted)
ramp step   4: up U = 1.0000 eV  F+E_penalty+E_count = -92053.68702415 eV  (n_scf = 32, accepted)
ramp step   5: up U = 1.5000 eV  F+E_penalty+E_count = -92052.81166589 eV  (n_scf = 33, accepted)
ramp step   6: up U = 2.2500 eV  F+E_penalty+E_count = -92051.52545881 eV  (n_scf = 37, accepted)
ramp step   7: up U = 3.0000 eV  F+E_penalty+E_count = -92050.27043359 eV  (n_scf = 41, accepted)
ramp step   8: up U = 3.7500 eV  F+E_penalty+E_count = -92049.04543952 eV  (n_scf = 67, accepted)
ramp step   9: up U = 4.5000 eV  F+E_penalty+E_count = -92047.84975405 eV  (n_scf = 72, accepted)
ramp step  10: up U = 5.2500 eV  F+E_penalty+E_count = — eV  (n_scf = 90, rejected: unconverged)
ramp step  11: up U = 4.8750 eV  F+E_penalty+E_count = -92047.26263918 eV  (n_scf = 48, accepted)
ramp step  12: up U = 5.2500 eV  F+E_penalty+E_count = — eV  (n_scf = 90, rejected: unconverged)
ramp step  13: up U = 5.0625 eV  F+E_penalty+E_count = -92046.97179804 eV  (n_scf = 47, accepted)
ramp step  14: up U = 5.2500 eV  F+E_penalty+E_count = -92046.68331979 eV  (n_scf = 66, accepted)
(the later steps, up to the full U, are left out; the next table has where the ramp ended)

The routes to the ground state at that U, polymorph S22. Each is named for its start, which the run is free to leave. The fillings tried have the nominal charge's count of electrons, or one within an electron of it. Where none of them beat the state that the search began with, an element's lowest filling is that state's
route                          E (eV)        gap (eV)  moments (μB)
lowest of all                  -92046.28008  1.997     Co +2.65,+1.04,+2.70,+0.61 Ga |m| 0.00 to 0.10
each element's lowest filling  -92046.28     2.021     Co +2.65,+1.03,+2.70,+0.60 Ga |m| 0.00 to 0.10
Our code's search              -92046.28007  1.997     Co +2.65,+1.04,+2.70,+0.61 Ga |m| 0.00 to 0.10
U-ramping                      -92046.14208  2.755     Co +2.65,+0.00,+2.71,+0.63

Unlike fillings after relaxation of the cell and atoms in r²SCAN+U+D4, polymorph S22. The spin orders are calculated on filling 1
state      atoms  volume (Å³ an atom)  space group  E (eV)        gap (eV)  moments (μB)
filling 1  40     26.491               P1           -92050.34083  1.055     Co +2.69,+1.42,+2.74,+1.31 Ga |m| 0.00 to 0.13
filling 2  40     26.512               P1           -92048.24529  0.974     Co +0.93,+1.41,+0.95,+1.28 Ga |m| 0.00 to 0.13

The same in HSE06+D4, polymorph S22
state      E (eV)        gap (eV)  moments (μB)
filling 1  -91868.47346  2.913     Co +2.63,+0.21,+2.68,+0.02
filling 2  -91866.51292  2.119     Co +0.92,+0.22,+0.95,+0.02

The primitive cell to which the supercells and wavevectors below refer, and its spins, polymorph S22
a =   7.8101   0.0118  -0.0014  (Å; length 7.810)
b =   2.0896   9.7208  -0.0312  (Å; length 9.943)
c =   2.3915   2.6379  13.9530  (Å; length 14.400)
element  fractional position   moment (μB)
Co       0.1893 0.4890 0.5102  +2.69
Co       0.9822 0.4880 0.9516  +1.42
Co       0.0993 0.9360 0.1070  +2.73
Co       0.9787 0.0842 0.4770  +1.31

Collinear spin orders in r²SCAN+U, polymorph S22: the lowest 14 of 25, each against parallel spins in its own supercell (rows of the matrix on the primitive cell)
supercell    spins     above parallel (meV a primitive cell)  gap (eV)
100/011/002  uuuudddd  -10.331                                1.26
101/011/002  uduududd  -8.339                                 1.25
100/020/001  uudddduu  -6.551                                 1.25
110/020/001  udduduud  -6.514                                 1.30
101/011/002  ududdudu  -5.853                                 1.30
100/011/002  uuuddddu  -5.037                                 1.19
200/010/001  udddduuu  -3.676                                 1.17
100/010/001  uduu      -3.042                                 1.16
101/010/002  uduududd  -1.749                                 1.22
100/010/001  uudu      -1.410                                 1.10
100/010/001  uuud      -1.406                                 1.17
100/020/001  uuuddddu  -0.868                                 1.24
101/011/002  udddduuu  -0.239                                 1.30
101/010/002  udduduud  -0.165                                 1.22

The order that is called the lowest from here on, polymorph S22
uuuudddd in 100/011/002

Heisenberg fit, E = −Σ J s·s′ over pairs of unit spins within 7.67 Å, polymorph S22: 25 orders, rms energy 7.657 meV, rms miss of an order that is left out 5.480 meV
pair   distance (Å)  pairs a cell  J (meV)         error (meV)
Co–Co  4.80–4.80     1             0.334           0.840
Co–Co  5.42–5.42     1             0.982           0.894
Co–Co  5.68–5.70     2             -1.569          0.469
Co–Co  5.74–5.74     1             1.154           0.870
Co–Co  6.29–6.29     1             3.516           0.789
Co–Co  6.57–6.57     1             0.374           0.729
Co–Co  6.62–6.62     1             0.297           0.717
Co–Co  7.65–7.65     1             not determined




No Monte Carlo for polymorph S22, as the fit doesn't determine the couplings: it misses an order that is left out by over two fifths of the rms energy
range of the orders' energies, a spin, over k_B (K): 81.5

The lowest order after its own relaxation in r²SCAN+U+D4, polymorph S22. A supercell has its own k-mesh, so this energy doesn't compare with the primitive cell's
state         atoms  volume (Å³ an atom)  space group  E (eV)         gap (eV)  moments (μB)
lowest order  80     26.505               P1           -184100.70697  1.26      Co +2.69,+1.43,+2.74,+1.32,-2.69,-1.43,-2.74,-1.32 Ga |m| 0.00 to 0.13



Our DFT code, the lowest of the runs with spin–orbit coupling, polymorph S22. Fully relativistic potentials give this energy a zero of its own.
  R²SCAN+U gives a shell that isn't half full too little orbital moment, in an f shell by several times, so its orbital and total
  moments here are unreliable
Magnetization: |M| = 0.0000 μB,  M = (-0.0000, +0.0000, +0.0000) μB
E sigma→0 (E₀):  -184006.217562 eV
--- Hubbard shell moments (per corrected site; Tr N in electrons; μ in μ_B) ---
  shell 0 (Co): Tr N=7.1880  μ_S=(+1.9669, -0.0000, +1.9670)  μ_L=(+0.0670, +0.0003, +0.0755)  μ=(+2.0338, +0.0003, +2.0425)
  shell 1 (Co): Tr N=7.8770  μ_S=(+1.0503, -0.0002, +1.0501)  μ_L=(+0.0445, -0.0008, +0.0447)  μ=(+1.0948, -0.0010, +1.0947)
  shell 2 (Co): Tr N=7.1741  μ_S=(+1.9833, -0.0000, +1.9833)  μ_L=(+0.0712, -0.0018, +0.0728)  μ=(+2.0544, -0.0018, +2.0561)
  shell 3 (Co): Tr N=7.9233  μ_S=(+0.9568, -0.0000, +0.9568)  μ_L=(+0.0424, -0.0001, +0.0445)  μ=(+0.9992, -0.0001, +1.0013)
  shell 4 (Co): Tr N=7.1880  μ_S=(-1.9669, +0.0000, -1.9670)  μ_L=(-0.0670, -0.0003, -0.0755)  μ=(-2.0338, -0.0003, -2.0425)
  (the other shells' lines are left out)

Our DFT code, high-frequency dielectric response in HSE06, polymorph S22
The run left the spins that it started with, so it sets no share of exact exchange, and the final method is HSE06+D4.

On the structure relaxed in HSE06+D4, polymorph S22 (80 atoms, P1, 25.057 Å³ an atom). The gaps are between the points of a coarse k-mesh, and so are upper limits
method and order          E (eV)         gap (eV)  net moment (μB)  moments (μB)
HSE06+D4, lowest order    -183738.23144  3.07      0.0              Co +2.60,+0.03,+2.65,-0.00,-2.60,-0.03,-2.65,+0.00
HSE06+D4, parallel spins  -183738.23116  3.05      12.0             Co +2.60,+0.01,+2.65,+0.01,+2.60,+0.01,+2.65,+0.01
runs in which some moments turned over or changed size, to under a third, and which so ended in another state than they started in: that relaxation

The lowest order's own cell after that relaxation, and its moments over 0.3 μB, polymorph S22. Some moments turned over or were lost in that relaxation, so this is no longer the lowest order
a =  -7.6327   0.0055  -0.0099  (Å; length 7.633)
b =  -0.3307   6.9242 -13.7240  (Å; length 15.375)
c =   3.2605 -12.2116 -13.7273  (Å; length 18.660)
element  fractional position   moment (μB)
Co       0.8176 0.4883 0.9986  +2.60
Co       0.8706 0.9124 0.9769  +2.65
Co       0.3176 0.9883 0.4986  -2.60
Co       0.3706 0.4124 0.4769  -2.65

Our DFT code, HSE06+D4, polymorph S22: the lowest order once more, with slower mixing and whole bands filled, since none of the final hybrid runs ended in it. It is on the structure that r²SCAN+U+D4 relaxed, at 500 eV and on a 2×1×1 k-mesh
Crystal: 80 atoms, lattice volume = 2120.363 Å³
Magnetization: 0.0000 μB (392.0000 up, 392.0000 down)
Absolute magnetization: 13.4695 μB (∫|ρ↑−ρ↓|, with the PAW one-centre terms)
E sigma→0 (E₀):  -183736.905909 eV
gap on that mesh (eV): 2.896
element  moment in r²SCAN+U (μB)  in HSE06 (μB)
Co       +2.69                    +2.63
Co       +1.43                    +0.32
Co       +2.74                    +2.68
Co       +1.32                    -0.01
Co       -2.69                    -2.63
Co       -1.43                    -0.32
Co       -2.74                    -2.68
Co       -1.32                    +0.01
runs in which some moments turned over or changed size, to under a third, and which so ended in another state than they started in: this one

Starting structure, polymorph S228, from a relaxation in r²SCAN+rVV10 that didn't meet its tolerances
atoms  volume (Å³ an atom)
30     25.552

Our DFT code, linear response in r²SCAN+U, polymorph S228, in a first state, with U in = Co 4.0 eV, cell repeated 1×1×1
Crystal: 30 atoms, lattice volume = 766.572 Å³
Co (atom 18 and its equivalents): n₀ = 8.1900, χ₀ = -0.5010 eV⁻¹, χ = -0.0950 eV⁻¹, U = 8.527 eV
Co (atom 19 and its equivalents): n₀ = 7.2415, χ₀ = -0.0805 eV⁻¹, χ = -0.0600 eV⁻¹, U = 4.227 eV
Co (atom 20 and its equivalents): n₀ = 7.2401, χ₀ = -0.0800 eV⁻¹, χ = -0.0597 eV⁻¹, U = 4.261 eV

Our DFT code, linear response in r²SCAN+U, polymorph S228, in the lowest state of the search below, with U in = Co 5.67 eV, cell repeated 1×1×1
Crystal: 30 atoms, lattice volume = 766.572 Å³
Co (atom 18 and its equivalents): n₀ = 8.2196, χ₀ = -0.4717 eV⁻¹, χ = -0.0950 eV⁻¹, U = 8.410 eV
Co (atom 19 and its equivalents): n₀ = 7.2013, χ₀ = -0.0620 eV⁻¹, χ = -0.0494 eV⁻¹, U = 4.102 eV
Co (atom 20 and its equivalents): n₀ = 7.2001, χ₀ = -0.0616 eV⁻¹, χ = -0.0491 eV⁻¹, U = 4.135 eV

U by element, polymorph S228. The U used comes from the state before the last search, as the mean over that element's sites, and the last column is how far it moves when recalculated in that search's lowest state
element  U used (eV)  from             change (eV)
Co       5.67         linear response  -0.12

Occupation-matrix control in r²SCAN+U, polymorph S228, Co with 6 electrons on one of the cell's three Co ions, over which the whole cell's energy is shared, while the others start as they last ended: 9 of 9 starts converged (the shell has 5 high-spin fillings), and the lowest 9 are listed
start                         above lowest (eV an ion)  gap (eV)  moments (μB)
↑ z2 xz yz x2-y2 xy, ↓ yz     0.0000                    3.09      Co |m| 0.23 to 2.70
↑ z2 xz yz x2-y2 xy, ↓ z2     0.0000                    3.08      Co |m| 0.25 to 2.70
↑ z2 xz yz x2-y2 xy, ↓ x2-y2  0.0000                    3.08      Co |m| 0.25 to 2.70
↑ z2 xz yz xy, ↓ yz xy        0.0000                    3.09      Co |m| 0.23 to 2.70
↑ z2 xz yz xy, ↓ xz xy        0.0000                    3.09      Co |m| 0.23 to 2.70
↑ z2 xz yz x2-y2 xy, ↓ xy     0.0001                    3.08      Co |m| 0.24 to 2.70
↑ z2 xz yz x2-y2 xy, ↓ xz     0.0001                    3.07      Co |m| 0.26 to 2.70
↑ xz yz xy, ↓ xz yz xy        0.0006                    3.22      Co |m| 0.02 to 2.70
↑ z2 yz xy, ↓ z2 yz xy        0.0006                    3.22      Co |m| 0.02 to 2.70

Occupation-matrix control in r²SCAN+U, polymorph S228, Co with 7 electrons on two of the cell's three Co ions, over which the whole cell's energy is shared, while the others start as they last ended: 12 of 12 starts converged (the shell has 10 high-spin fillings), and the lowest 10 are listed
start                            above lowest (eV an ion)  gap (eV)  moments (μB)
↑ z2 xz yz x2-y2 xy, ↓ xz yz     0.0000                    3.13      Co |m| 0.17 to 2.70
↑ z2 xz yz x2-y2 xy, ↓ yz xy     0.0000                    3.12      Co |m| 0.19 to 2.70
↑ z2 xz yz x2-y2 xy, ↓ z2 yz     0.0000                    3.12      Co |m| 0.19 to 2.70
↑ z2 xz yz x2-y2 xy, ↓ z2 xy     0.0000                    3.12      Co |m| 0.19 to 2.70
↑ z2 xz yz x2-y2 xy, ↓ yz x2-y2  0.0000                    3.12      Co |m| 0.19 to 2.70
↑ z2 xz yz x2-y2 xy, ↓ x2-y2 xy  0.0000                    3.12      Co |m| 0.19 to 2.70
↑ z2 xz yz x2-y2 xy, ↓ xz x2-y2  0.3300                    3.12      Co |m| 0.17 to 2.72
↑ z2 xz yz x2-y2 xy, ↓ z2 xz     0.3303                    3.11      Co |m| 0.19 to 2.72
↑ z2 xz yz x2-y2 xy, ↓ z2 x2-y2  0.4765                    3.10      Co |m| 0.21 to 2.76
↑ z2 xz yz x2-y2 xy, ↓ xz xy     0.6341                    2.90      Co |m| 0.19 to 2.73

Our DFT code, U-ramping in r²SCAN+U, polymorph S228 (some columns)
ramp step   1: up U = 0.0000 eV  F+E_penalty+E_count = -69040.90969819 eV  (n_scf = 51, accepted)
ramp step   2: up U = 0.2500 eV  F+E_penalty+E_count = -69040.62834538 eV  (n_scf = 26, accepted)
ramp step   3: up U = 0.5000 eV  F+E_penalty+E_count = -69040.35020052 eV  (n_scf = 27, accepted)
ramp step   4: up U = 1.0000 eV  F+E_penalty+E_count = -69039.80310827 eV  (n_scf = 32, accepted)
ramp step   5: up U = 1.5000 eV  F+E_penalty+E_count = -69039.26773208 eV  (n_scf = 33, accepted)
ramp step   6: up U = 2.2500 eV  F+E_penalty+E_count = -69038.48552387 eV  (n_scf = 38, accepted)
ramp step   7: up U = 3.0000 eV  F+E_penalty+E_count = -69037.72711334 eV  (n_scf = 42, accepted)
ramp step   8: up U = 3.7500 eV  F+E_penalty+E_count = -69036.99129535 eV  (n_scf = 42, accepted)
ramp step   9: up U = 4.5000 eV  F+E_penalty+E_count = -69036.27695796 eV  (n_scf = 43, accepted)
ramp step  10: up U = 5.2500 eV  F+E_penalty+E_count = -69035.58305256 eV  (n_scf = 44, accepted)
ramp step  11: up U = 5.6700 eV  F+E_penalty+E_count = -69035.20328207 eV  (n_scf = 45, accepted)

The routes to the ground state at that U, polymorph S228. Each is named for its start, which the run is free to leave. The fillings tried have the nominal charge's count of electrons, or one within an electron of it. Where none of them beat the state that the search began with, an element's lowest filling is that state's
route                          E (eV)        gap (eV)  moments (μB)
lowest of all                  -69035.20832  3.233     Co +0.01,-2.68,+2.70
each element's lowest filling  -69035.20327  3.108     Co +0.20,+2.68,+2.70
Our code's search              -69035.20832  3.233     Co +0.01,-2.68,+2.70
U-ramping                      -69035.20328  3.121     Co +0.18,+2.68,+2.70

Unlike fillings after relaxation of the cell and atoms in r²SCAN+U+D4, polymorph S228. The spin orders are calculated on filling 1
state      atoms  volume (Å³ an atom)  space group  E (eV)        gap (eV)  moments (μB)
filling 1  30     25.909               P1           -69038.08939  3.16      Co -0.03,+2.72,+2.73
filling 2  30     25.604               P1           -69036.07102  2.397     Co +0.03,+0.95,+0.94

The same in HSE06+D4, polymorph S228
state      E (eV)        gap (eV)  moments (μB)
filling 1  -68902.04715  3.278     Co +0.01,+2.66,+2.66
filling 2  -68900.19273  2.724     Co -0.01,+0.92,+0.93

The primitive cell to which the supercells and wavevectors below refer, and its spins, polymorph S228
a =   9.3347   0.0239   0.0060  (Å; length 9.335)
b =   4.5739   8.7521   0.0264  (Å; length 9.875)
c =   4.3739  -1.2141   9.5261  (Å; length 10.552)
element  fractional position   moment (μB)
Co       0.6246 0.6284 0.5959  +2.72
Co       0.8359 0.2313 0.3957  +2.73

Collinear spin orders in r²SCAN+U, polymorph S228: the lowest 14 of 16, each against parallel spins in its own supercell (rows of the matrix on the primitive cell)
supercell    spins   above parallel (meV a primitive cell)  gap (eV)
110/020/001  uddu    -5.550                                 3.20
100/010/001  ud      -5.549                                 3.20
200/010/001  uddu    -5.510                                 3.20
100/020/001  uddu    -5.504                                 3.18
101/010/002  uddu    -5.502                                 3.21
100/011/002  uddu    -5.497                                 3.19
100/010/003  ududdu  -5.467                                 3.15
101/011/002  uddu    -5.464                                 3.19
100/010/002  uddu    -5.447                                 3.15
100/011/002  uudd    -0.224                                 3.18
101/010/002  uudd    -0.213                                 3.21
100/010/002  uudd    -0.169                                 3.20
101/011/002  uudd    -0.167                                 3.19
200/010/001  uudd    -0.131                                 3.19

The order that is called the lowest from here on, polymorph S228
ud in 100/010/001
It lies 0.001 meV a primitive cell above uddu in 110/020/001, and is taken because a near-tie goes to the earlier supercell in a fixed list, and to parallel spins.

Heisenberg fit, E = −Σ J s·s′ over pairs of unit spins within 9.5 Å, polymorph S228: 16 orders, rms energy 4.126 meV, rms miss of an order that is left out 0.090 meV
pair   distance (Å)  pairs a cell  J (meV)         error (meV)
Co–Co  3.82–3.82     1             -2.712          0.022
Co–Co  7.00–7.00     1             -0.022          0.021
Co–Co  7.99–7.99     1             -0.025          0.018
Co–Co  8.82–8.82     1             not determined
Co–Co  9.33–9.33     2             not determined
Co–Co  9.39–9.39     1             not determined

Our DFT code, HSE06, polymorph S228, the lowest order, run in supercell 110/020/001
Crystal: 60 atoms, lattice volume = 1554.520 Å³
Magnetization: 0.0000 μB (294.0000 up, 294.0000 down)
Absolute magnetization: 12.1098 μB (∫|ρ↑−ρ↓|, with the PAW one-centre terms)
E sigma→0 (E₀):  -137790.819365 eV

Our DFT code, HSE06, polymorph S228, a rival (uddu in 110/020/001), run in supercell 110/020/001
Crystal: 60 atoms, lattice volume = 1554.520 Å³
Magnetization: 0.0000 μB (294.0000 up, 294.0000 down)
Absolute magnetization: 12.1099 μB (∫|ρ↑−ρ↓|, with the PAW one-centre terms)
E sigma→0 (E₀):  -137790.819374 eV

That rival above the lowest order, polymorph S228. It is the closest among the orders that fit one supercell with the lowest, kept their moments before the hybrid and differ from it in the fitted pairs' alignments. The hybrid's difference is rounded to a hundredth of a meV
functional  meV a primitive cell
r²SCAN+U    -0.001
HSE06       -0.000

Classical Monte Carlo on the fitted couplings, without anisotropy, polymorph S228. Those that aren't determined keep the damped fit's own values. The order parameter m is the root of the spins' share in their strongest wavevector, and the other columns are the largest cell's. χ is from the net moment's mean square with nothing subtracted, so in a cell with a net moment it grows with the cell
T (K)  m, 576 spins  m, 1280 spins  m, 4032 spins  C (k_B a spin)  χ (μB/T a spin)  net moment / saturation  wavevector
0.215  0.459         0.283          0.207          0.96            0.0552           0.001                    0 0 0.083
0.286  0.225         0.167          0.120          0.72            0.052            0.001                    0.071 0 0.083
0.379  0.185         0.132          0.085          0.58            0.0501           0.002                    0.071 0.083 0.917
0.503  0.167         0.120          0.075          0.61            0.0527           0.002                    0.071 0 0.917
0.668  0.160         0.113          0.069          0.52            0.0564           0.002                    0.286 0.167 0.083

Peaks in that Monte Carlo, polymorph S228
spins  peak of m's variance (K)  maximum of smoothed C (K)  its height (k_B a spin)
576    0.23                      0.231                      1.29
1280   0.23                      0.248                      0.85
4032   0.29                      0.215 (the coldest run)    0.96
peak of m's variance for 8 sets of couplings drawn from the fit's errors, each cooled through half as many temperatures, 576 spins (K): 0.55, 0.25, 0.33, 0.25, 0.44, 0.25, 0.41, 0.33
their standard deviation (K): 0.11
m at the lowest temperature (0.215 K), from the smallest cell to the largest: 0.459, 0.283, 0.207
the largest cell's strongest wavevector at the 5 temperatures below the peak: 0.071 0 0.083 at 3; 0 0 0.083 at 1; 0.143 0.083 0.167 at 1
its highest m there: 0.207, too low to establish an order with one wavevector

The lowest order after its own relaxation in r²SCAN+U+D4, polymorph S228
state         atoms  volume (Å³ an atom)  space group  E (eV)        gap (eV)  moments (μB)
lowest order  30     25.917               P1           -69038.09522  3.196     Co -0.01,+2.72,-2.72



Our DFT code, the lowest of the runs with spin–orbit coupling, polymorph S228. Fully relativistic potentials give this energy a zero of its own.
  R²SCAN+U gives a shell that isn't half full too little orbital moment, in an f shell by several times, so its orbital and total
  moments here are unreliable
Magnetization: |M| = 0.0005 μB,  M = (-0.0004, -0.0003, -0.0000) μB
E sigma→0 (E₀):  -69002.492556 eV
--- Hubbard shell moments (per corrected site; Tr N in electrons; μ in μ_B) ---
  shell 0 (Co): Tr N=8.1930  μ_S=(+0.2871, -0.0000, +0.2871)  μ_L=(+0.0123, -0.0018, +0.0162)  μ=(+0.2994, -0.0019, +0.3034)
  shell 1 (Co): Tr N=7.1816  μ_S=(+1.9766, -0.0001, +1.9767)  μ_L=(+0.0657, -0.0050, +0.0714)  μ=(+2.0424, -0.0051, +2.0481)
  shell 2 (Co): Tr N=7.1841  μ_S=(-1.9753, -0.0001, -1.9752)  μ_L=(-0.0737, -0.0004, -0.0690)  μ=(-2.0490, -0.0005, -2.0442)

Our DFT code, high-frequency dielectric tensor by linear response in HSE06, polymorph S228, and the hybrid's share of exact exchange
  3.587    0.004    0.032
  0.004    3.568    0.082
  0.032    0.082    3.472
3 / trace = 3 / 10.627 = 0.282
Our DFT code warned that the k-mesh looks too coarse for this response.

On the structure relaxed in r2SCAN+EpsX+D4, polymorph S228 (30 atoms, P1, 25.538 Å³ an atom). The gaps are between the points of a coarse k-mesh, and so are upper limits
method and order                E (eV)        gap (eV)  net moment (μB)  moments (μB)
r2SCAN+EpsX+D4, lowest order    -69023.22197  5.047     0.0              Co +0.00,+2.69,-2.69
r2SCAN+EpsX+D4, parallel spins  -69023.21265  4.97      6.0              Co +0.01,+2.69,+2.70
HSE06+D4, lowest order          -68902.09987  3.44      0.0              Co +0.00,+2.63,-2.64

The lowest order's own cell after that relaxation, and its moments over 0.3 μB, polymorph S228
a =   9.3016   0.0369  -0.0145  (Å; length 9.302)
b =   4.5699   8.7301   0.0209  (Å; length 9.854)
c =   4.3358  -1.1988   9.4439  (Å; length 10.461)
element  fractional position   moment (μB)
Co       0.6229 0.6273 0.5961  +2.69
Co       0.8335 0.2337 0.3962  -2.69

Starting structure, polymorph S26, from a relaxation in r²SCAN+rVV10 that didn't meet its tolerances
atoms  volume (Å³ an atom)
40     23.386

Our DFT code, linear response in r²SCAN+U, polymorph S26, in a first state, with U in = Co 4.0 eV, cell repeated 1×1×1
Crystal: 40 atoms, lattice volume = 935.438 Å³
Co (atom 24 and its equivalents): n₀ = 7.2308, χ₀ = -0.0772 eV⁻¹, χ = -0.0581 eV⁻¹, U = 4.271 eV
Co (atom 25 and its equivalents): n₀ = 8.1534, χ₀ = -0.5257 eV⁻¹, χ = -0.0988 eV⁻¹, U = 8.219 eV
Co (atom 26 and its equivalents): n₀ = 7.2452, χ₀ = -0.0793 eV⁻¹, χ = -0.0593 eV⁻¹, U = 4.273 eV
Co (atom 27 and its equivalents): n₀ = 8.0323, χ₀ = -0.4358 eV⁻¹, χ = -0.1035 eV⁻¹, U = 7.363 eV

Our DFT code, linear response in r²SCAN+U, polymorph S26, in the lowest state of the search below, with U in = Co 6.03 eV, cell repeated 1×1×1
Crystal: 40 atoms, lattice volume = 935.438 Å³
Co (atom 24 and its equivalents): n₀ = 7.1857, χ₀ = -0.0569 eV⁻¹, χ = -0.0461 eV⁻¹, U = 4.110 eV
Co (atom 25 and its equivalents): n₀ = 8.0430, χ₀ = -0.3527 eV⁻¹, χ = -0.1026 eV⁻¹, U = 6.910 eV
Co (atom 26 and its equivalents): n₀ = 7.1984, χ₀ = -0.0589 eV⁻¹, χ = -0.0474 eV⁻¹, U = 4.110 eV
Co (atom 27 and its equivalents): n₀ = 7.9622, χ₀ = -0.2838 eV⁻¹, χ = -0.0935 eV⁻¹, U = 7.166 eV

U by element, polymorph S26. The U used comes from the state before the last search, as the mean over that element's sites, and the last column is how far it moves when recalculated in that search's lowest state
element  U used (eV)  from             change (eV)
Co       6.03         linear response  -0.46

Occupation-matrix control in r²SCAN+U, polymorph S26, Co with 7 electrons on two of the cell's four Co ions, over which the whole cell's energy is shared, while the others start as they last ended: 12 of 12 starts converged (the shell has 10 high-spin fillings), and the lowest 10 are listed
start                            above lowest (eV an ion)  gap (eV)  moments (μB)
↑ z2 xz yz x2-y2 xy, ↓ x2-y2 xy  0.0000                    1.47      Co |m| 1.06 to 2.72 Ga |m| 0.01 to 0.12
↑ z2 xz yz x2-y2 xy, ↓ yz x2-y2  0.0000                    1.47      Co |m| 1.06 to 2.72 Ga |m| 0.01 to 0.12
↑ z2 xz yz x2-y2 xy, ↓ xz yz     0.1869                    1.45      Co |m| 1.07 to 2.70 Ga |m| 0.01 to 0.12
↑ z2 xz yz x2-y2 xy, ↓ xz xy     0.2351                    1.46      Co |m| 1.07 to 2.71 Ga |m| 0.01 to 0.12
↑ z2 xz yz x2-y2 xy, ↓ yz xy     0.2617                    1.47      Co |m| 1.06 to 2.72 Ga |m| 0.01 to 0.11
↑ z2 xz yz x2-y2 xy, ↓ z2 xy     0.3311                    1.46      Co |m| 1.07 to 2.74 Ga |m| 0.00 to 0.11
↑ z2 xz yz x2-y2 xy, ↓ xz x2-y2  0.5770                    1.46      Co |m| 1.06 to 2.75 Ga |m| 0.01 to 0.12
↑ z2 xz yz x2-y2 xy, ↓ z2 xz     0.5771                    1.46      Co |m| 1.06 to 2.75 Ga |m| 0.01 to 0.12
↑ z2 xz yz x2-y2 xy, ↓ z2 yz     0.5943                    1.46      Co |m| 1.06 to 2.75 Ga |m| 0.00 to 0.11
↑ xz yz x2-y2 xy, ↓ xz yz xy     0.9821                    1.46      Co |m| 0.94 to 1.21 Ga |m| 0.01 to 0.11

Occupation-matrix control in r²SCAN+U, polymorph S26, Co with 6 electrons on two of the cell's four Co ions, over which the whole cell's energy is shared, while the others start as they last ended: 9 of 9 starts converged (the shell has 5 high-spin fillings), and the lowest 9 are listed
start                         above lowest (eV an ion)  gap (eV)  moments (μB)
↑ xz yz x2-y2 xy, ↓ xz xy     0.0000                    1.46      Co |m| 1.06 to 2.72 Ga |m| 0.01 to 0.12
↑ z2 xz yz x2-y2 xy, ↓ yz     0.0001                    1.47      Co |m| 1.06 to 2.72 Ga |m| 0.01 to 0.12
↑ xz yz xy, ↓ xz yz xy        0.1889                    2.86      Co |m| 0.00 to 2.72
↑ yz x2-y2 xy, ↓ yz x2-y2 xy  0.1889                    2.86      Co |m| 0.00 to 2.72
↑ z2 xz yz x2-y2 xy, ↓ xy     0.2122                    0.66      Co |m| 1.08 to 2.72
↑ xz yz x2-y2 xy, ↓ yz xy     0.2124                    0.66      Co |m| 1.08 to 2.72
↑ z2 xz yz x2-y2 xy, ↓ z2     0.2128                    0.66      Co |m| 1.08 to 2.72
↑ z2 xz yz x2-y2 xy, ↓ xz     0.2169                    0.66      Co |m| 1.08 to 2.72
↑ z2 xz yz x2-y2 xy, ↓ x2-y2  0.2177                    0.66      Co |m| 1.08 to 2.72

Our DFT code, U-ramping in r²SCAN+U, polymorph S26 (some columns)
ramp step   1: up U = 0.0000 eV  F+E_penalty+E_count = -92055.01757865 eV  (n_scf = 59, accepted)
ramp step   2: up U = 0.2500 eV  F+E_penalty+E_count = -92054.56973666 eV  (n_scf = 22, accepted)
ramp step   3: up U = 0.5000 eV  F+E_penalty+E_count = -92054.12561997 eV  (n_scf = 22, accepted)
ramp step   4: up U = 1.0000 eV  F+E_penalty+E_count = -92053.24836644 eV  (n_scf = 24, accepted)
ramp step  18: up U = 5.4375 eV  F+E_penalty+E_count = — eV  (n_scf = 90, rejected: unconverged)
ramp step  19: up U = 5.3438 eV  F+E_penalty+E_count = -92046.20204106 eV  (n_scf = 85, accepted)
ramp step  20: up U = 5.4375 eV  F+E_penalty+E_count = -92046.06078489 eV  (n_scf = 66, accepted)
ramp step  21: up U = 5.6250 eV  F+E_penalty+E_count = — eV  (n_scf = 90, rejected: unconverged)
ramp step  22: up U = 5.5312 eV  F+E_penalty+E_count = -92045.91998951 eV  (n_scf = 49, accepted)
ramp step  23: up U = 5.6250 eV  F+E_penalty+E_count = — eV  (n_scf = 90, rejected: unconverged)
ramp step  24: up U = 5.5781 eV  F+E_penalty+E_count = -92045.84977904 eV  (n_scf = 83, accepted)
ramp step  25: up U = 5.6250 eV  F+E_penalty+E_count = -92045.77973200 eV  (n_scf = 53, accepted)
ramp step  26: up U = 5.7188 eV  F+E_penalty+E_count = -92045.64038422 eV  (n_scf = 90, accepted)
ramp step  27: up U = 5.8125 eV  F+E_penalty+E_count = — eV  (n_scf = 90, rejected: unconverged)
(the later steps, up to the full U, are left out; the next table has where the ramp ended)

The routes to the ground state at that U, polymorph S26. Each is named for its start, which the run is free to leave. The fillings tried have the nominal charge's count of electrons, or one within an electron of it. Where none of them beat the state that the search began with, an element's lowest filling is that state's
route                          E (eV)        gap (eV)  moments (μB)
lowest of all                  -92045.55538  1.465     Co +2.72,+1.06,+2.72,+1.21 Ga |m| 0.01 to 0.12
each element's lowest filling  -92045.55532  1.475     Co +2.72,+1.06,+2.72,+1.21 Ga |m| 0.01 to 0.11
Our code's search              -92045.55537  1.465     Co +2.72,+1.06,+2.72,+1.21 Ga |m| 0.01 to 0.12
U-ramping                      -92045.18642  2.541     Co +2.72,+0.00,+2.72,-0.02

Unlike fillings after relaxation of the cell and atoms in r²SCAN+U+D4, polymorph S26. The spin orders are calculated on filling 1
state      atoms  volume (Å³ an atom)  space group  E (eV)        gap (eV)  moments (μB)
filling 1  40     24.829               P1           -92050.13556  0.708     Co +2.75,+1.49,+2.75,+1.53 Ga |m| 0.01 to 0.14
filling 2  40     24.826               P1           -92050.12807  0.703     Co +2.76,-1.48,+2.75,-1.53 Ga |m| 0.01 to 0.14
filling 3  40     24.732               P1           -92049.80676  0.672     Co +2.73,+1.49,+2.72,+1.52 Ga |m| 0.01 to 0.15

The same in HSE06+D4, polymorph S26
state      E (eV)        gap (eV)  moments (μB)
filling 1  -91868.13373  2.445     Co +2.68,-0.00,+2.68,+0.70
filling 2  -91868.13192  2.403     Co +2.69,+0.20,+2.68,-0.70
filling 3  -91868.11226  2.442     Co +2.68,-0.13,+2.67,+0.67

The primitive cell to which the supercells and wavevectors below refer, and its spins, polymorph S26
a =   7.8860   0.0249   0.0136  (Å; length 7.886)
b =   3.8323   9.3676  -0.0207  (Å; length 10.121)
c =   0.7308   1.1103  13.4597  (Å; length 13.525)
element  fractional position   moment (μB)
Co       0.8999 0.0278 0.0321  +2.75
Co       0.4471 0.5049 0.0043  +1.49
Co       0.9925 0.5679 0.5094  +2.75
Co       0.4490 0.0914 0.5255  +1.53

Collinear spin orders in r²SCAN+U, polymorph S26: the lowest 14 of 28, each against parallel spins in its own supercell (rows of the matrix on the primitive cell)
supercell    spins     above parallel (meV a primitive cell)  gap (eV)
110/020/001  uuuddddu  -27.989                                0.89
100/010/001  uudd      -26.499                                0.82
100/010/001  uuud      -26.372                                0.81
101/010/002  uduududd  -21.310                                0.88
110/020/001  uduududd  -20.893                                0.88
101/010/002  udddduuu  -20.728                                0.87
100/010/001  uduu      -20.396                                0.81
100/010/001  uddu      -20.281                                0.81
100/011/002  uduududd  -17.620                                0.81
100/011/002  udduduud  -17.216                                0.81
101/010/002  ududduud  -15.712                                0.77
101/010/002  uuuddddu  -15.604                                0.87
101/010/002  uududdud  -14.969                                0.88
100/011/002  ududduud  -12.838                                0.73

The order that is called the lowest from here on, polymorph S26
uuuddddu in 110/020/001

Heisenberg fit, E = −Σ J s·s′ over pairs of unit spins within 7.65 Å, polymorph S26: 28 orders, rms energy 15.427 meV, rms miss of an order that is left out 11.961 meV
pair   distance (Å)  pairs a cell  J (meV)         error (meV)
Co–Co  4.78–4.79     2             -2.414          0.808
Co–Co  5.41–5.41     1             -1.589          1.325
Co–Co  5.43–5.43     1             0.007           1.300
Co–Co  7.35–7.35     1             not determined
Co–Co  7.47–7.49     3             not determined
Co–Co  7.50–7.50     1             not determined
Co–Co  7.56–7.56     1             not determined
Co–Co  7.58–7.58     1             not determined
Co–Co  7.63–7.63     1             not determined




No Monte Carlo for polymorph S26, as the fit doesn't determine the couplings: it misses an order that is left out by over two fifths of the rms energy
range of the orders' energies, a spin, over k_B (K): 102

The lowest order after its own relaxation in r²SCAN+U+D4, polymorph S26. A supercell has its own k-mesh, so this energy doesn't compare with the primitive cell's
state         atoms  volume (Å³ an atom)  space group  E (eV)         gap (eV)  moments (μB)
lowest order  80     24.88                P1           -184100.36891  0.933     Co +2.75,+1.50,+2.75,-1.54,-2.75,-1.50,-2.75,+1.54 Ga |m| 0.01 to 0.14

